# A search for spin spirals for S79: NaFeCuO2

Its self-consistent runs, the preliminary ones and those for corrections included. Energies and band edges depend on the program, functional, cutoff and k-points. A gap that is reported also takes in k-points off these meshes
| Program | Functional | Cutoff (eV) | Cell | Å³/atom | k-points | Energy (eV) | Band edges on its mesh (eV) | Pressure (GPa) | Largest force (eV/Å) |
| --- | --- | --- | --- | --- | --- | --- | --- | --- | --- |
| Our DFT code | r2scan+rvv10 (spin) | 500 | Na4Cu4Fe4O8 | 11.994 | 70 | −54963.13799 | 9.9536 10.5046 | 0.269 | 0.0430 |
| Our DFT code | r2scan+rvv10 (spin) | 500 | Na4Cu4Fe4O8 | 11.994 | 70 | −54963.05087 | 9.7921 10.7299 | 0.454 | 0.0636 |
| Our DFT code | r2scan+rvv10 (spin) | 500 | Na8Cu8Fe8O16 | 11.994 | 58 | −109925.93773 | 9.7790 11.0341 | 0.401 | 0.0925 |
| Our DFT code | r2scan+rvv10 (spin) | 500 | Na8Cu8Fe8O16 | 11.994 | 58 | −109926.13053 | 9.9319 11.0339 | 0.237 | 0.1254 |
| Our DFT code | r2scan+rvv10 (spin) | 500 | Na8Cu8Fe8O16 | 11.994 | 52 | −109926.19873 | 9.8399 10.6270 | 0.361 | 0.0597 |
| Our DFT code | r2scan+rvv10 (spin) | 500 | Na8Cu8Fe8O16 | 11.994 | 52 | −109926.16613 | 9.8592 10.6263 | 0.335 | 0.0481 |
| Our DFT code | r2scan+rvv10 (spin) | 500 | Na8Cu8Fe8O16 | 11.994 | 92 | −109926.03625 | 9.8085 11.0151 | 0.319 | 0.1467 |
| Our DFT code | r2scan+rvv10 (spin) | 500 | Na4Cu4Fe4O8 | 11.994 | 91 | −54963.04024 | 9.8234 10.7284 | 0.436 | 0.0506 |
| Our DFT code | r2scan+rvv10 (spin) | 500 | Na8Cu8Fe8O16 | 11.994 | 92 | −109926.07023 | 9.8605 10.7317 | 0.329 | 0.1469 |
| Our DFT code | r2scan+rvv10 (spin) | 500 | Na8Cu8Fe8O16 | 11.994 | 55 | −109926.03435 | 9.8186 11.0507 | 0.319 | 0.1268 |
| Our DFT code | r2scan+rvv10 (spin) | 500 | Na4Cu4Fe4O8 | 11.994 | 70 | −54963.11859 | 9.9797 10.5045 | 0.242 | 0.0351 |
| Our DFT code | r2scan+rvv10 (spin) | 500 | Na8Cu8Fe8O16 | 11.994 | 40 | −109926.23709 | 9.9649 10.4491 | 0.242 | 0.0351 |
| Our DFT code | r2scan+rvv10 (spin) | 500 | Na8Cu8Fe8O16 | 11.994 | 40 | −109926.23726 | 9.9561 10.4490 | 0.242 | 0.0351 |
| Our DFT code | r2scan+rvv10 (spin) | 500 | Na8Cu8Fe8O16 | 11.994 | 40 | −109926.23717 | 9.9592 10.4491 | 0.242 | 0.0351 |

Further known sources of error: the cell's limited size.
